# A search for the whole electrode reaction for S98: K2NaCa6Ta6Tl2CuO24

Its self-consistent runs, the preliminary ones and those for corrections included. Energies and band edges depend on the cutoff and k-points, and different programs and functionals share no zero
| Program | Functional | Cutoff (eV) | Cell | Å³/atom | k-points | Energy (eV) | Pressure (GPa) | Largest force (eV/Å) |
| --- | --- | --- | --- | --- | --- | --- | --- | --- |
| VASP | r2scan+rvv10 (spin) | 500 | Tl4O2 | 23.968 | 8 | −226.03587 |  | 0.0510 |
| VASP | r2scan+rvv10 | 600 | Tl4O2 | 22.494 | 8 | −226.08005 | −0.036 | 0.0064 |
| VASP | r2scan+rvv10 | 600 | Tl4O2 | 22.494 | 21 | −226.05243 | 0.114 | 0.0413 |
| VASP | r2scan+rvv10 (spin) | 500 | Ca16Ta8O36 | 12.750 | 5 | −1004.24759 |  | 0.1351 |
| VASP | r2scan+rvv10 | 600 | Ca16Ta8O36 | 12.610 | 4 | −1004.37283 | 0.014 | 0.0121 |
| VASP | r2scan+rvv10 | 600 | Ca16Ta8O36 | 12.610 | 12 | −1004.37769 | 0.016 | 0.0121 |
| VASP | r2scan+rvv10 (spin) | 500 | Tl2Cu4O4 | 15.017 | 11 | −177.37062 |  | 0.2411 |
| VASP | r2scan+rvv10 (spin) | 600 | Tl2Cu4O4 | 14.679 | 11 | −177.37450 | 0.060 | 0.0044 |
| VASP | r2scan+rvv10 (spin) | 600 | Tl2Cu4O4 | 14.679 | 42 | −177.37638 | −0.035 | 0.0053 |
| VASP | r2scan+rvv10 | 500 | Tl2Cu4O4 | 14.679 | 17 | −176.92687 |  | 0.1198 |
| VASP | r2scan+rvv10 (spin) | 500 | Tl2Cu4O4 | 14.679 | 17 | −177.39944 |  | 0.0069 |
| VASP | r2scan+rvv10 (spin) | 500 | Tl2Cu4O4 | 14.679 | 17 | −177.36654 |  | 0.0417 |
| VASP | r2scan+rvv10 (spin) | 500 | Tl4Cu8O8 | 14.679 | 14 | −354.81322 |  | 0.0878 |
| VASP | r2scan+rvv10 (spin) | 500 | Tl2Cu4O4 | 14.679 | 18 | −177.39836 |  | 0.0083 |
| VASP | r2scan+rvv10 (spin) | 500 | Tl4Cu8O8 | 14.679 | 12 | −354.79166 |  | 0.0118 |
| VASP | r2scan+rvv10 (spin) | 500 | Tl4Cu8O8 | 14.679 | 12 | −354.74129 |  | 0.0342 |
| VASP | r2scan+rvv10 (spin) | 600 | Tl4Cu8O8 | 14.679 | 24 | −354.77456 | −0.076 | 0.0884 |
| VASP | r2scan+rvv10 (spin) | 500 | K1Ta1O3 | 12.738 | 10 | −91.10489 |  | 0.0000 |
| VASP | r2scan+rvv10 | 600 | K1Ta1O3 | 12.627 | 8 | −91.10720 | 0.061 | 0.0000 |
| VASP | r2scan+rvv10 | 600 | K1Ta1O3 | 12.627 | 28 | −91.11709 | 0.030 | 0.0000 |
| VASP | r2scan+rvv10 (spin) | 500 | Na4Ta4O12 | 11.699 | 10 | −344.12343 |  | 0.0369 |
| VASP | r2scan+rvv10 | 600 | Na4Ta4O12 | 11.554 | 8 | −344.09941 | 0.116 | 0.0099 |
| VASP | r2scan+rvv10 | 600 | Na4Ta4O12 | 11.554 | 26 | −344.13750 | 0.097 | 0.0139 |
| VASP | r2scan+rvv10 (spin) | 500 | Ca1O1 | 13.799 | 16 | −24.02246 |  | 0.0000 |
| VASP | r2scan+rvv10 | 600 | Ca1O1 | 13.624 | 10 | −24.03012 | 0.025 | 0.0000 |
| VASP | r2scan+rvv10 | 600 | Ca1O1 | 13.624 | 35 | −24.03063 | 0.027 | 0.0000 |
| VASP | r2scan+rvv10 (spin) | 500 | Li2O1 | 7.961 | 16 | −19.90133 |  | 0.0000 |
| VASP | r2scan+rvv10 | 600 | Li2O1 | 7.968 | 10 | −19.90801 | 0.002 | 0.0000 |
| VASP | r2scan+rvv10 | 600 | Li2O1 | 7.968 | 35 | −19.90823 | 0.003 | 0.0000 |
| VASP | r2scan+rvv10 (spin) | 500 | Li26Tl6 | 18.381 | 3 | −428.03733 |  | 0.1076 |
| VASP | r2scan+rvv10 | 600 | Li26Tl6 | 18.016 | 3 | −428.42109 | 0.024 | 0.0071 |
| VASP | r2scan+rvv10 | 600 | Li26Tl6 | 18.016 | 10 | −428.09430 | −0.121 | 0.0305 |
| VASP | r2scan+rvv10 (spin) | 500 | Ca2Cu15Li2 | 13.661 | 6 | −191.15001 |  | 0.0709 |
| VASP | r2scan+rvv10 | 600 | Ca2Cu15Li2 | 13.528 | 8 | −191.09819 | 0.058 | 0.0079 |
| VASP | r2scan+rvv10 (spin) | 500 | Ca2Cu15Li2 | 13.528 | 16 | −191.32987 |  | 0.0185 |
| VASP | r2scan+rvv10 | 500 | Ca2Cu15Li2 | 13.528 | 16 | −191.32986 |  | 0.0184 |
| VASP | r2scan+rvv10 | 600 | Ca2Cu15Li2 | 13.528 | 31 | −191.18795 | −0.015 | 0.0337 |
| VASP | r2scan+rvv10 (spin) | 500 | K1 | 78.046 | 8 | −8.09404 |  | 0.0000 |
| VASP | r2scan+rvv10 (spin) | 600 | K1 | 74.978 | 16 | −8.14688 | 0.006 | 0.0000 |
| VASP | r2scan+rvv10 (spin) | 600 | K1 | 75.106 | 16 | −8.14689 | 0.002 | 0.0000 |
| VASP | r2scan+rvv10 | 600 | K1 | 74.978 | 56 | −8.15328 | −0.002 | 0.0000 |
| VASP | r2scan+rvv10 (spin) | 500 | Na4 | 37.219 | 10 | −13.22443 |  | 0.0000 |
| VASP | r2scan+rvv10 | 600 | Na4 | 37.002 | 14 | −13.13524 | −0.003 | 0.0000 |
| VASP | r2scan+rvv10 | 600 | Na4 | 37.002 | 72 | −13.11468 | 0.024 | 0.0000 |
| VASP | r2scan+rvv10 (spin) | 500 | Ta30 | 18.439 | 5 | −1521.45746 |  | 0.0846 |
| VASP | r2scan+rvv10 | 600 | Ta30 | 18.267 | 7 | −1521.84155 | −0.011 | 0.0128 |
| VASP | r2scan+rvv10 (spin) | 500 | Ta30 | 18.267 | 12 | −1521.55462 |  | 0.0530 |
| VASP | r2scan+rvv10 | 500 | Ta30 | 18.267 | 12 | −1521.55464 |  | 0.0527 |
| VASP | r2scan+rvv10 | 600 | Ta30 | 18.267 | 18 | −1521.74567 | −0.029 | 0.0365 |
| VASP | r2scan+rvv10 (spin) | 500 | Ta7Cu6 | 14.899 | 8 | −418.30047 |  | 0.6613 |
| VASP | r2scan+rvv10 | 600 | Ta7Cu6 | 14.729 | 8 | −418.29454 | 0.117 | 0.0123 |
| VASP | r2scan+rvv10 (spin) | 500 | Ta7Cu6 | 14.729 | 28 | −418.28311 |  | 0.0632 |
| VASP | r2scan+rvv10 | 500 | Ta7Cu6 | 14.729 | 28 | −418.28311 |  | 0.0633 |
| VASP | r2scan+rvv10 | 600 | Ta7Cu6 | 14.729 | 35 | −418.26334 | 0.093 | 0.0423 |
| VASP | r2scan+rvv10 (spin) | 500 | Li3Tl1 | 18.099 | 8 | −65.79491 |  | 0.0000 |
| VASP | r2scan+rvv10 (spin) | 600 | Li3Tl1 | 18.146 | 10 | −65.77781 | 0.000 | 0.0000 |
| VASP | r2scan+rvv10 (spin) | 600 | Li3Tl1 | 18.147 | 10 | −65.77781 | −0.007 | 0.0000 |
| VASP | r2scan+rvv10 | 600 | Li3Tl1 | 18.146 | 72 | −65.81104 | −0.150 | 0.0000 |
